# A search for the first reaction for F1-1: Ca5Mg4H14S2

Its self-consistent runs, the preliminary ones and those for corrections included. Energies and band edges depend on the cutoff and k-points, and different programs and functionals share no zero
| Program | Functional | Cutoff (eV) | Cell | Å³/atom | k-points | Energy (eV) | Pressure (GPa) | Largest force (eV/Å) |
| --- | --- | --- | --- | --- | --- | --- | --- | --- |
| VASP | r2scan+rvv10 (spin) | 500 | Ca4H8 | 11.866 | 12 | −82.35192 |  | 0.0374 |
| VASP | r2scan+rvv10 | 600 | Ca4H8 | 11.652 | 10 | −82.40991 | 0.017 | 0.0058 |
| VASP | r2scan+rvv10 | 600 | Ca4H8 | 11.652 | 36 | −82.40979 | −0.109 | 0.0057 |
| VASP | r2scan+rvv10 (spin) | 500 | Ca1S1 | 23.207 | 10 | −24.48434 |  | 0.0000 |
| VASP | r2scan+rvv10 | 600 | Ca1S1 | 22.828 | 8 | −24.48378 | −0.006 | 0.0000 |
| VASP | r2scan+rvv10 | 600 | Ca1S1 | 22.828 | 22 | −24.49353 | −0.056 | 0.0000 |
| VASP | r2scan+rvv10 (spin) | 500 | Mg2H4 | 9.995 | 15 | −23.35599 |  | 0.0082 |
| VASP | r2scan+rvv10 | 600 | Mg2H4 | 9.930 | 12 | −23.37812 | 0.003 | 0.0008 |
| VASP | r2scan+rvv10 | 600 | Mg2H4 | 9.930 | 45 | −23.37317 | −0.098 | 0.0004 |
| VASP | r2scan+rvv10 | 600 | C1O2 | 650.000 | 1 | −25.19197 | −0.000 | 0.0070 |
| VASP | r2scan+rvv10 | 600 | C1O2 | 650.000 | 1 | −25.19197 | −0.000 | 0.0072 |
| VASP | r2scan+rvv10 (spin) | 500 | C4O8 | 17.268 | 4 | −101.83379 |  | 0.3835 |
| VASP | r2scan+rvv10 | 600 | C4O8 | 13.412 | 4 | −102.13509 | −0.075 | 0.0238 |
| VASP | r2scan+rvv10 | 600 | C4O8 | 13.446 | 4 | −102.13466 | −0.008 | 0.0006 |
| VASP | r2scan+rvv10 | 600 | C4O8 | 13.446 | 15 | −102.13500 | −0.185 | 0.0004 |
| VASP | r2scan+rvv10 (spin) | 500 | C4O8 | 14.733 | 6 | −102.00402 |  | 0.3249 |
| VASP | r2scan+rvv10 | 600 | C4O8 | 13.441 | 4 | −102.13432 | −0.038 | 0.0099 |
| VASP | r2scan+rvv10 | 600 | C4O8 | 13.441 | 15 | −102.13514 | −0.208 | 0.0097 |
| VASP | r2scan+rvv10 (spin) | 500 | C2O4 | 14.759 | 18 | −50.96311 |  | 0.3321 |
| VASP | r2scan+rvv10 | 600 | C2O4 | 13.429 | 15 | −51.01568 | −0.078 | 0.0307 |
| VASP | r2scan+rvv10 | 600 | C2O4 | 13.429 | 60 | −51.01582 | −0.232 | 0.0301 |
| VASP | r2scan+rvv10 (spin) | 500 | H4C1 | 12.185 | 10 | −24.72815 |  | 0.0042 |
| VASP | r2scan+rvv10 | 600 | H4C1 | 9.029 | 8 | −24.77863 | 0.010 | 0.0042 |
| VASP | r2scan+rvv10 | 600 | H4C1 | 8.974 | 8 | −24.77878 | −0.002 | 0.0001 |
| VASP | r2scan+rvv10 | 600 | H4C1 | 8.974 | 29 | −24.77927 | −0.202 | 0.0008 |
| VASP | r2scan+rvv10 (spin) | 500 | Mg1O1 | 9.263 | 16 | −15.89598 |  | 0.0000 |
| VASP | r2scan+rvv10 | 600 | Mg1O1 | 9.173 | 16 | −15.89379 | 0.041 | 0.0000 |
| VASP | r2scan+rvv10 | 600 | Mg1O1 | 9.173 | 47 | −15.89402 | 0.042 | 0.0000 |
| VASP | r2scan+rvv10 (spin) | 500 | Ca4Mg3H14 | 11.007 | 6 | −117.36631 |  | 0.0808 |
| VASP | r2scan+rvv10 | 600 | Ca4Mg3H14 | 10.779 | 6 | −117.46133 | 0.017 | 0.0057 |
| VASP | r2scan+rvv10 | 600 | Ca4Mg3H14 | 10.779 | 15 | −117.46020 | −0.104 | 0.0080 |
| VASP | r2scan+rvv10 | 600 | C1H4 | 390.000 | 1 | −24.65855 | −0.006 | 0.0013 |
| VASP | r2scan+rvv10 | 600 | C1H4 | 390.000 | 1 | −24.65856 | −0.006 | 0.0012 |
